# A search for the first reaction for S98: K2NaCa6Ta6Tl2CuO24

Its self-consistent runs, the preliminary ones and those for corrections included. Energies and band edges depend on the cutoff and k-points, and different programs and functionals share no zero
| Program | Functional | Cutoff (eV) | Cell | Å³/atom | k-points | Energy (eV) | Pressure (GPa) | Largest force (eV/Å) |
| --- | --- | --- | --- | --- | --- | --- | --- | --- |
| VASP | r2scan+rvv10 (spin) | 500 | Tl4O2 | 23.968 | 8 | −226.03587 |  | 0.0510 |
| VASP | r2scan+rvv10 | 600 | Tl4O2 | 22.494 | 8 | −226.08005 | −0.036 | 0.0064 |
| VASP | r2scan+rvv10 | 600 | Tl4O2 | 22.494 | 21 | −226.05243 | 0.114 | 0.0413 |
| VASP | r2scan+rvv10 (spin) | 500 | Ca16Ta8O36 | 12.750 | 5 | −1004.24759 |  | 0.1351 |
| VASP | r2scan+rvv10 | 600 | Ca16Ta8O36 | 12.610 | 4 | −1004.37283 | 0.014 | 0.0121 |
| VASP | r2scan+rvv10 | 600 | Ca16Ta8O36 | 12.610 | 12 | −1004.37769 | 0.016 | 0.0121 |
| VASP | r2scan+rvv10 (spin) | 500 | Tl2Cu4O4 | 15.017 | 11 | −177.37062 |  | 0.2411 |
| VASP | r2scan+rvv10 (spin) | 600 | Tl2Cu4O4 | 14.679 | 11 | −177.37450 | 0.060 | 0.0044 |
| VASP | r2scan+rvv10 (spin) | 600 | Tl2Cu4O4 | 14.679 | 42 | −177.37638 | −0.035 | 0.0053 |
| VASP | r2scan+rvv10 | 500 | Tl2Cu4O4 | 14.679 | 17 | −176.92687 |  | 0.1198 |
| VASP | r2scan+rvv10 (spin) | 500 | Tl2Cu4O4 | 14.679 | 17 | −177.39944 |  | 0.0069 |
| VASP | r2scan+rvv10 (spin) | 500 | Tl2Cu4O4 | 14.679 | 17 | −177.36654 |  | 0.0417 |
| VASP | r2scan+rvv10 (spin) | 500 | Tl4Cu8O8 | 14.679 | 14 | −354.81322 |  | 0.0878 |
| VASP | r2scan+rvv10 (spin) | 500 | Tl2Cu4O4 | 14.679 | 18 | −177.39836 |  | 0.0083 |
| VASP | r2scan+rvv10 (spin) | 500 | Tl4Cu8O8 | 14.679 | 12 | −354.79166 |  | 0.0118 |
| VASP | r2scan+rvv10 (spin) | 500 | Tl4Cu8O8 | 14.679 | 12 | −354.74129 |  | 0.0342 |
| VASP | r2scan+rvv10 (spin) | 600 | Tl4Cu8O8 | 14.679 | 24 | −354.77456 | −0.076 | 0.0884 |
| VASP | r2scan+rvv10 (spin) | 500 | K1Ta1O3 | 12.738 | 10 | −91.10489 |  | 0.0000 |
| VASP | r2scan+rvv10 | 600 | K1Ta1O3 | 12.627 | 8 | −91.10720 | 0.061 | 0.0000 |
| VASP | r2scan+rvv10 | 600 | K1Ta1O3 | 12.627 | 28 | −91.11709 | 0.030 | 0.0000 |
| VASP | r2scan+rvv10 (spin) | 500 | Na4Ta4O12 | 11.699 | 10 | −344.12343 |  | 0.0369 |
| VASP | r2scan+rvv10 | 600 | Na4Ta4O12 | 11.554 | 8 | −344.09941 | 0.116 | 0.0099 |
| VASP | r2scan+rvv10 | 600 | Na4Ta4O12 | 11.554 | 26 | −344.13750 | 0.097 | 0.0139 |
| VASP | r2scan+rvv10 | 600 | C1O2 | 650.000 | 1 | −25.19197 | −0.000 | 0.0070 |
| VASP | r2scan+rvv10 | 600 | C1O2 | 650.000 | 1 | −25.19196 | −0.000 | 0.0071 |
| VASP | r2scan+rvv10 (spin) | 500 | C4O8 | 17.268 | 4 | −101.83379 |  | 0.3835 |
| VASP | r2scan+rvv10 | 600 | C4O8 | 13.412 | 4 | −102.13509 | −0.075 | 0.0238 |
| VASP | r2scan+rvv10 | 600 | C4O8 | 13.446 | 4 | −102.13466 | −0.008 | 0.0006 |
| VASP | r2scan+rvv10 | 600 | C4O8 | 13.446 | 15 | −102.13500 | −0.185 | 0.0004 |
| VASP | r2scan+rvv10 (spin) | 500 | C4O8 | 14.733 | 6 | −102.00402 |  | 0.3249 |
| VASP | r2scan+rvv10 | 600 | C4O8 | 13.441 | 4 | −102.13432 | −0.038 | 0.0099 |
| VASP | r2scan+rvv10 | 600 | C4O8 | 13.441 | 15 | −102.13514 | −0.208 | 0.0097 |
| VASP | r2scan+rvv10 (spin) | 500 | C2O4 | 14.759 | 18 | −50.96311 |  | 0.3321 |
| VASP | r2scan+rvv10 | 600 | C2O4 | 13.429 | 15 | −51.01568 | −0.078 | 0.0307 |
| VASP | r2scan+rvv10 | 600 | C2O4 | 13.429 | 60 | −51.01582 | −0.232 | 0.0301 |
| VASP | r2scan+rvv10 (spin) | 500 | Ca4C4O12 | 11.249 | 10 | −204.96299 |  | 0.1856 |
| VASP | r2scan+rvv10 | 600 | Ca4C4O12 | 11.009 | 8 | −205.05601 | −0.009 | 0.0039 |
| VASP | r2scan+rvv10 | 600 | Ca4C4O12 | 11.009 | 24 | −205.05611 | −0.126 | 0.0038 |
| VASP | r2scan+rvv10 (spin) | 500 | Ca10Ta8O30 | 12.393 | 4 | −858.03264 |  | 0.1322 |
| VASP | r2scan+rvv10 | 600 | Ca10Ta8O30 | 12.301 | 3 | −858.10806 | 0.037 | 0.0063 |
| VASP | r2scan+rvv10 | 600 | Ca10Ta8O30 | 12.301 | 7 | −858.11537 | 0.011 | 0.0047 |
| VASP | r2scan+rvv10 (spin) | 500 | Tl20Ta4O20 | 20.645 | 4 | −1437.42904 |  | 0.1958 |
| VASP | r2scan+rvv10 | 600 | Tl20Ta4O20 | 19.416 | 3 | −1437.75096 | 0.045 | 0.0061 |
| VASP | r2scan+rvv10 | 600 | Tl20Ta4O20 | 19.416 | 12 | −1437.76433 | −0.006 | 0.0383 |
| VASP | r2scan+rvv10 (spin) | 500 | Na2Ca2C3O9 | 12.038 | 8 | −147.84434 |  | 0.2449 |
| VASP | r2scan+rvv10 | 600 | Na2Ca2C3O9 | 11.807 | 8 | −147.91796 | −0.051 | 0.0381 |
| VASP | r2scan+rvv10 | 600 | Na2Ca2C3O9 | 11.807 | 27 | −147.91786 | −0.117 | 0.0386 |
| VASP | r2scan+rvv10 (spin) | 500 | Na4C2O6 | 11.237 | 13 | −90.43415 |  | 0.2611 |
| VASP | r2scan+rvv10 | 600 | Na4C2O6 | 10.916 | 9 | −90.47378 | −0.020 | 0.0208 |
| VASP | r2scan+rvv10 | 600 | Na4C2O6 | 10.916 | 55 | −90.47395 | −0.064 | 0.0201 |
| VASP | r2scan+rvv10 (spin) | 500 | Ca8Ta8O28 | 12.816 | 6 | −809.16134 |  | 0.2239 |
| VASP | r2scan+rvv10 | 600 | Ca8Ta8O28 | 12.630 | 4 | −809.29240 | 0.009 | 0.0111 |
| VASP | r2scan+rvv10 | 600 | Ca8Ta8O28 | 12.630 | 18 | −809.29394 | 0.020 | 0.0137 |
| VASP | r2scan+rvv10 (spin) | 500 | Na4Ta4O12 | 11.776 | 12 | −344.03657 |  | 0.0503 |
| VASP | r2scan+rvv10 | 600 | Na4Ta4O12 | 11.654 | 7 | −344.02169 | 0.013 | 0.0037 |
| VASP | r2scan+rvv10 | 600 | Na4Ta4O12 | 11.654 | 26 | −344.06016 | −0.013 | 0.0045 |
| VASP | r2scan+rvv10 (spin) | 500 | K2Ca1C2O6 | 13.718 | 7 | −106.67301 |  | 0.1960 |
| VASP | r2scan+rvv10 | 600 | K2Ca1C2O6 | 13.356 | 5 | −106.71982 | 0.006 | 0.0052 |
| VASP | r2scan+rvv10 | 600 | K2Ca1C2O6 | 13.356 | 28 | −106.71996 | −0.033 | 0.0048 |
